# A swap for S2: CaAlSClO

Its self-consistent runs, the preliminary ones and those for corrections included. Energies and band edges depend on the cutoff and k-points, and different programs and functionals share no zero. A gap that is reported also takes in k-points off these meshes
| Program | Functional | Cutoff (eV) | Cell | Å³/atom | k-points | Energy (eV) | Band edges on its mesh (eV) | Pressure (GPa) | Largest force (eV/Å) |
| --- | --- | --- | --- | --- | --- | --- | --- | --- | --- |
| Our DFT code | r2scan+rvv10 | 500 | Ca12Al12O12S12Cl12 | 20.964 | 7 | −59130.44372 | 4.2506 7.7916 | 0.096 | 0.0579 |
| Our DFT code | r2scan+rvv10 | 500 | Ca12Al12O12S12Cl12 | 20.983 | 7 | −59130.44545 | 4.2459 7.7787 | −0.001 | 0.0096 |
| Our DFT code | r2scan+rvv10 | 500 | Ca12Al12O12S12Cl12 | 20.983 | 19 | −59130.44678 | 4.2373 7.7787 | −0.002 | 0.0096 |
| Our DFT code | r2scan+rvv10 | 500 | Ca24Al24O24S24Cl24 | 20.983 | 3 | −118259.54073 | 4.4197 7.6730 | −0.051 | 0.0170 |
| Our DFT code | r2scan+rvv10 (spin) | 500 | Ca24Al24O24S24Cl24 | 20.983 | 3 | −118259.54073 | 4.4197 7.6730 | −0.051 | 0.0170 |
| Our DFT code | r2scan+rvv10 | 500 | Al24Ca24O24S24Cl24 | 20.983 | 3 | −118259.54907 | 4.2624 7.7031 | −0.033 | 0.0188 |
| Our DFT code | r2scan+rvv10 (spin) | 500 | Al24Ca24O24S24Cl24 | 20.983 | 3 | −118259.54907 | 4.2624 7.7031 | −0.034 | 0.0188 |
| Our DFT code | r2scan+rvv10 | 500 | Ca24Al24O24S24Cl24 | 20.983 | 3 | −118259.44708 | 4.3015 7.6742 | 0.035 | 0.0178 |
| Our DFT code | r2scan+rvv10 (spin) | 500 | Ca24Al24O24S24Cl24 | 20.983 | 3 | −118259.44708 | 4.3015 7.6742 | 0.035 | 0.0179 |
| Our DFT code | r2scan+rvv10 | 500 | Ca12Al12O12S12Cl12 | 20.983 | 10 | −59130.44668 | 4.2458 7.7787 | −0.002 | 0.0096 |
| Our DFT code | r2scan+rvv10 | 500 | Ca12Al12O12S12Cl12 | 20.983 | 7 | −59130.44545 | 4.2459 7.7787 |  |  |
| Our DFT code | r2scan+rvv10 | 500 | Ca12Al12O12S12Cl12 | 20.983 | 5 | −59130.44640 | 4.2373 7.7787 | −0.002 | 0.0096 |
| Our DFT code | r2scan+rvv10 | 500 | Al24Ca24O24S24Cl24 | 20.983 | 6 | −118259.54977 | 4.2647 7.7031 | −0.033 | 0.0188 |
| Our DFT code | r2scan+rvv10 | 500 | Ca24Al24O24S24Cl24 | 20.983 | 6 | −118259.54134 | 4.4300 7.6730 | −0.051 | 0.0170 |
| Our DFT code | r2scan+rvv10 | 500 | Ca24Al24O24S24Cl24 | 20.983 | 6 | −118259.44775 | 4.3112 7.6742 | 0.035 | 0.0178 |
| Our DFT code | r2scan+rvv10 | 500 | Ca24Al24O24S24Cl24 | 20.983 | 3 | −118260.89276 | 4.2373 7.7779 | −0.001 | 0.0050 |
